# Powder patterns and thermal motion: Sm4Au3Br11, polymorph S1

DFT here is VASP in r²SCAN+rVV10.

The nominal charges in Sm4Au3Br11 are Sm +2, Au +1 and Br -1.

Conventional cell of polymorph S1 at 300 K, from DFT's static cell and the learned potential's expansion by zero-point and thermal motion together
| Space group | a (Å) | b | c | α (°) | β | γ |
| --- | --- | --- | --- | --- | --- | --- |
| P1 | 7.477 | 8.335 | 18.657 | 96.0 | 99.9 | 106.0 |

Its highest X-ray peaks from 2θ = 3.1° to 70°, simulated for a wavelength of 1.5406 Å and lines 0.12° wide, each given by the reflection that adds the most at its top, and how far the learned potential's own cell would shift that
| h k l | d (Å) | 2θ (°) | Peak's height (highest = 100) | Shift in 2θ (°) |
| --- | --- | --- | --- | --- |
| 0 0 1 | 18.146 | 4.87 | 100 | 0.20 |
| 0 0 2 | 9.073 | 9.74 | 15 | 0.39 |
| 1 0 0 | 7.029 | 12.58 | 22 | −0.16 |
| 1 2 −2 | 3.125 | 28.54 | 10 | 0.01 |
| 0 0 6 | 3.024 | 29.51 | 15 | 1.21 |
| 1 2 2 | 2.739 | 32.67 | 10 | 0.10 |

Mean square displacements in S1 at 300 K, in the learned potential (Å²)
| Br | Sm | Au |
| --- | --- | --- |
| 0.0173 | 0.0149 | 0.0214 |

Limits and warnings
Texture, absorption, anomalous scattering and diffuse scattering are left out.
The neutron pattern is the nuclei's alone, with no magnetic lines.
Neutrons are strongly absorbed by natural Sm, and that absorption is left out.
In S1 41% of the rms force at 600 K isn't harmonic, so its values at that temperature and above are rough.
No separate long-range electric term is added to the phonons, so the splitting of longitudinal from transverse optical modes is missing at Γ and rough near it.


DFT did not finish relaxing S1, so its peaks' angles, and their shifts in the learned potential's cell, are for a cell that isn't
  at DFT's minimum.